# A search for the whole electrode reaction for S2: SbWS4F

Its self-consistent runs, the preliminary ones and those for corrections included. Energies and band edges depend on the cutoff and k-points, and different programs and functionals share no zero
| Program | Functional | Cutoff (eV) | Cell | Å³/atom | k-points | Energy (eV) | Pressure (GPa) | Largest force (eV/Å) |
| --- | --- | --- | --- | --- | --- | --- | --- | --- |
| VASP | r2scan+rvv10 (spin) | 500 | Sb2F6 | 16.070 | 14 | −87.51771 |  | 0.1620 |
| VASP | r2scan+rvv10 | 600 | Sb2F6 | 15.511 | 12 | −87.50099 | 0.106 | 0.0139 |
| VASP | r2scan+rvv10 | 600 | Sb2F6 | 15.511 | 40 | −87.50166 | 0.017 | 0.0180 |
| VASP | r2scan+rvv10 (spin) | 500 | Sb8S12 | 25.811 | 8 | −302.90917 |  | 0.1099 |
| VASP | r2scan+rvv10 | 600 | Sb8S12 | 24.864 | 4 | −302.88709 | 0.018 | 0.0070 |
| VASP | r2scan+rvv10 | 600 | Sb8S12 | 24.864 | 15 | −302.95015 | 0.030 | 0.0532 |
| VASP | r2scan+rvv10 (spin) | 500 | W2S4 | 19.171 | 14 | −143.04155 |  | 0.0315 |
| VASP | r2scan+rvv10 | 600 | W2S4 | 18.110 | 10 | −143.10322 | 0.025 | 0.0097 |
| VASP | r2scan+rvv10 | 600 | W2S4 | 18.110 | 28 | −143.10229 | 0.127 | 0.0099 |
| VASP | r2scan+rvv10 (spin) | 500 | Li1F1 | 8.176 | 20 | −13.27824 |  | 0.0000 |
| VASP | r2scan+rvv10 | 600 | Li1F1 | 7.865 | 16 | −13.28396 | 0.098 | 0.0000 |
| VASP | r2scan+rvv10 | 600 | Li1F1 | 7.865 | 56 | −13.28395 | −0.220 | 0.0000 |
| VASP | r2scan+rvv10 (spin) | 500 | Li2S1 | 15.193 | 10 | −20.48585 |  | 0.0000 |
| VASP | r2scan+rvv10 | 600 | Li2S1 | 15.218 | 8 | −20.48852 | 0.004 | 0.0000 |
| VASP | r2scan+rvv10 | 600 | Li2S1 | 15.218 | 22 | −20.49586 | −0.152 | 0.0000 |
| VASP | r2scan+rvv10 (spin) | 500 | Li6Sb2 | 19.622 | 8 | −80.78822 |  | 0.0083 |
| VASP | r2scan+rvv10 | 600 | Li6Sb2 | 19.626 | 8 | −80.82006 | −0.002 | 0.0026 |
| VASP | r2scan+rvv10 | 600 | Li6Sb2 | 19.626 | 24 | −80.86801 | −0.195 | 0.0036 |
| VASP | r2scan+rvv10 (spin) | 500 | W1 | 15.936 | 20 | −53.06395 |  | 0.0000 |
| VASP | r2scan+rvv10 | 600 | W1 | 15.806 | 56 | −53.12511 | 0.123 | 0.0000 |
| VASP | r2scan+rvv10 (spin) | 500 | W1 | 15.806 | 104 | −53.12903 |  | 0.0000 |
| VASP | r2scan+rvv10 | 500 | W1 | 15.806 | 104 | −53.12903 |  | 0.0000 |
| VASP | r2scan+rvv10 | 600 | W1 | 15.806 | 220 | −53.14723 | −0.323 | 0.0000 |
